# Searches of neighbouring compositions: Na4Tl2Zn12Ag3Hg3Au36

DFT here is VASP in r²SCAN+rVV10. “The potential” is a learned interatomic potential.

TlHg, as DFT relaxed it:
C2/m; a 11.709, b 3.870, c 5.112, α 90.0, β 112.0, γ 90.0
Tl 4i 0.617 0.000 0.354
Hg 4i 0.866 0.000 0.131
Tl has 13 neighbours at 3.21–3.87 Å (uncounted ones from 3.95); Hg has 9 neighbours at 3.19–3.51 Å.

The relaxation of TlHg on the coarser k-mesh, printed by the script:
step   energy/eV  volume/Å³  force/(eV/Å)  pressure/GPa  cycles
   1  -202.63204    103.536        0.0813         1.746       9
   2  -202.64856     105.62        0.0816         0.852      19
   3   -202.6726    106.171        0.0404         0.542      12
   4  -202.68118    106.444        0.0417         0.466      12
   5   -202.6969    108.462        0.0344        -0.229      13
   6  -202.69948    108.055        0.0124        -0.103      12
   7  -202.70025    107.732        0.0058        -0.029      10
   8  -202.70053    107.403        0.0062         0.075      13
   9  -202.70065    107.135        0.0132         0.199      13
  10  -202.70075      107.4        0.0019         0.083      12

VASP's OSZICAR for TlHg, on the final 9×8×6 k-mesh:
       N       E                     dE             d eps       ncg     rms          rms(c)
DAV:   1    -0.202656523230E+03   -0.20266E+03   -0.71102E-01 27664   0.127E+01    0.138E+00
DAV:   2    -0.202652782050E+03    0.37412E-02   -0.10379E-01 31288   0.425E+00    0.810E-01
DAV:   3    -0.202652018834E+03    0.76322E-03   -0.10844E-02 32984   0.111E+00    0.235E-01
DAV:   4    -0.202651989760E+03    0.29073E-04   -0.68521E-04 28752   0.371E-01    0.810E-02
DAV:   5    -0.202651985204E+03    0.45561E-05   -0.54588E-05 29288   0.830E-02    0.212E-02
DAV:   6    -0.202651985185E+03    0.18634E-07   -0.10327E-05 23544   0.323E-02
   1 F= -.20265199E+03 E0= -.20264749E+03  d E =-.898676E-02

TlHgAu, as DFT relaxed it:
Ima2; a 16.617, b 6.725, c 7.511, α 90.0, β 90.0, γ 90.0
Tl 8c 0.412 0.143 0.767
Tl 4b 0.250 0.361 0.562
Hg 8c 0.425 0.644 0.586
Hg 4b 0.250 0.860 0.730
Au 8c 0.166 0.538 0.904
Au 4a 0.000 0.500 0.932
Tl has 4 Au at 3.07–3.25 Å; Hg has 4 Au at 2.89–3.05 Å; Au–Au contacts of 2.78–2.80 Å.

The relaxation of TlHgAu on the coarser k-mesh, printed by the script:
step   energy/eV  volume/Å³  force/(eV/Å)  pressure/GPa  cycles
   1  -904.64681    398.454        0.0757         3.554      10
   2  -904.79494    405.933        0.0693          2.11      14
   3   -904.8868    418.697        0.0217        -0.004      14
   4  -904.89853    419.406        0.0428        -0.092      13
   5  -904.90378    419.325        0.0232        -0.003      12
   6  -904.90199    419.862        0.0349         0.063      13
   7  -904.90678    419.672        0.0064          0.01      13

VASP's OSZICAR for TlHgAu, on the final 6×5×4 k-mesh:
       N       E                     dE             d eps       ncg     rms          rms(c)
DAV:   1    -0.904898497571E+03   -0.90490E+03   -0.49729E+00 28872   0.248E+01    0.118E+01
DAV:   2    -0.904844472848E+03    0.54025E-01   -0.90437E-01 36912   0.814E+00    0.664E+00
DAV:   3    -0.904841907599E+03    0.25652E-02   -0.24359E-01 39672   0.313E+00    0.184E+00
DAV:   4    -0.904837827084E+03    0.40805E-02   -0.19534E-02 35544   0.128E+00    0.842E-01
DAV:   5    -0.904836848053E+03    0.97903E-03   -0.67575E-03 36192   0.577E-01    0.375E-01
DAV:   6    -0.904836974671E+03   -0.12662E-03   -0.60319E-04 36976   0.177E-01    0.647E-02
DAV:   7    -0.904836978261E+03   -0.35896E-05   -0.53867E-05 25216   0.721E-02
   1 F= -.90483698E+03 E0= -.90482559E+03  d E =-.227690E-01

Zn4AgAu9, as DFT relaxed it:
Cm; a 14.100, b 4.114, c 8.710, α 90.0, β 115.7, γ 90.0
Zn 2a 0.610 0.000 0.357
Zn 2a 0.764 0.500 0.587
Zn 2a 0.767 0.000 0.091
Zn 2a 0.916 0.000 0.810
Ag 2a 0.623 0.500 0.866
Au 2a 0.561 0.000 0.021
Au 2a 0.970 0.000 0.144
Au 2a 0.835 0.500 0.931
Au 2a 0.702 0.000 0.717
Au 2a 0.693 0.500 0.238
Au 2a 0.971 0.500 0.660
Au 2a 0.905 0.500 0.303
Au 2a 0.824 0.000 0.457
Au 2a 0.559 0.500 0.510
Zn has 8 to 10 Au at 2.66–2.97 Å; Ag has 9 Au at 2.79–2.95 Å; Au–Au contacts of 2.80–3.13 Å.

The relaxation of Zn4AgAu9 on the coarser k-mesh, printed by the script:
step   energy/eV  volume/Å³  force/(eV/Å)  pressure/GPa  cycles
   1  -499.62893    223.469        0.2196         2.846      14
   2  -499.69613    227.182        0.0379         0.217      14
   3  -499.70004    227.811        0.0156        -0.159      12
   4  -499.70049    227.597        0.0068        -0.077      18

VASP's OSZICAR for Zn4AgAu9, on the final 9×5×4 k-mesh:
       N       E                     dE             d eps       ncg     rms          rms(c)
DAV:   1    -0.499849960003E+03   -0.49985E+03   -0.53969E+00 38112   0.499E+01    0.954E+00
DAV:   2    -0.499701040732E+03    0.14892E+00   -0.18935E+00 41576   0.344E+01    0.764E+00
DAV:   3    -0.499720938705E+03   -0.19898E-01   -0.32587E-01 40592   0.154E+01    0.410E+00
DAV:   4    -0.499726889855E+03   -0.59512E-02   -0.15679E-01 40560   0.116E+01    0.119E+00
DAV:   5    -0.499727975097E+03   -0.10852E-02   -0.45884E-02 39736   0.526E+00    0.343E-01
DAV:   6    -0.499729318050E+03   -0.13430E-02   -0.16936E-02 45936   0.188E+00    0.171E-01
DAV:   7    -0.499729524489E+03   -0.20644E-03   -0.29335E-03 40528   0.101E+00    0.108E-01
DAV:   8    -0.499729538439E+03   -0.13949E-04   -0.88659E-04 31256   0.756E-01    0.966E-02
DAV:   9    -0.499729526137E+03    0.12302E-04   -0.37689E-04 32040   0.341E-01    0.274E-02
DAV:  10    -0.499729536711E+03   -0.10574E-04   -0.12567E-04 25808   0.141E-01    0.143E-02
DAV:  11    -0.499729532660E+03    0.40505E-05   -0.14612E-05 20512   0.434E-02
   1 F= -.49972953E+03 E0= -.49972181E+03  d E =-.154375E-01

Tl2Hg3Au, as DFT relaxed it:
P1; a 5.436, b 9.562, c 11.906, α 102.1, β 95.2, γ 91.1
Tl 0.761 0.069 0.010
Tl 0.330 0.978 0.257
Tl 0.695 0.002 0.719
Tl 0.309 0.301 0.146
Tl 0.177 0.512 0.734
Tl 0.775 0.404 0.980
Tl 0.231 0.194 0.856
Tl 0.809 0.761 0.133
Hg 0.651 0.640 0.585
Hg 0.659 0.340 0.713
Hg 0.358 0.642 0.273
Hg 0.363 0.346 0.414
Hg 0.251 0.892 0.977
Hg 0.711 0.706 0.852
Hg 0.154 0.140 0.582
Hg 0.281 0.584 0.009
Hg 0.176 0.838 0.717
Hg 0.848 0.154 0.273
Hg 0.837 0.481 0.267
Hg 0.876 0.848 0.408
Au 0.636 0.115 0.489
Au 0.393 0.865 0.493
Au 0.132 0.617 0.491
Au 0.881 0.370 0.497
Tl has 11 to 14 neighbours at 3.05–3.78 Å (uncounted ones from 3.64); Hg has 7 to 13 neighbours at 2.88–3.78 Å (uncounted ones from 3.42); Au has 10 neighbours at 2.72–3.25 Å.

The relaxation of Tl2Hg3Au on the coarser k-mesh, printed by the script:
step    energy/eV  volume/Å³  force/(eV/Å)  pressure/GPa  cycles
   1  -1203.07856    573.987        0.2292         2.702      11
   2  -1203.21083    585.537        0.2316         1.581      14
   3  -1203.34937    594.741         0.088         0.654      14
   4  -1203.37635    602.235        0.0335         0.041      16
   5  -1203.38264    602.756        0.0165        -0.017      12
   6  -1203.12538    602.756        0.0956          0.02      11
   7  -1203.09582    590.776        0.1108         0.946      17
   8  -1203.15975    601.093        0.0322          0.12      12
   9  -1203.16251    602.178        0.0142         0.001      14

VASP's OSZICAR for Tl2Hg3Au, on the final 6×4×3 k-mesh:
       N       E                     dE             d eps       ncg     rms          rms(c)
DAV:   1    -0.120360081807E+04   -0.12036E+04   -0.72149E+00 27360   0.258E+01    0.127E+01
DAV:   2    -0.120316625301E+04    0.43457E+00   -0.17840E+00 31360   0.150E+01    0.506E+00
DAV:   3    -0.120317989004E+04   -0.13637E-01   -0.50891E-01 30736   0.414E+00    0.301E+00
DAV:   4    -0.120318184180E+04   -0.19518E-02   -0.72325E-02 32496   0.180E+00    0.967E-01
DAV:   5    -0.120318103718E+04    0.80461E-03   -0.82368E-03 31496   0.781E-01    0.216E-01
DAV:   6    -0.120318116985E+04   -0.13267E-03   -0.20023E-03 32104   0.322E-01    0.888E-02
DAV:   7    -0.120318120587E+04   -0.36018E-04   -0.30185E-04 32280   0.128E-01    0.362E-02
DAV:   8    -0.120318121121E+04   -0.53386E-05   -0.29886E-05 14824   0.544E-02
   1 F= -.12031812E+04 E0= -.12031625E+04  d E =-.374359E-01

Tl2Hg3, as DFT relaxed it:
I4/mmm; a 3.756, b 3.756, c 18.768, α 90.0, β 90.0, γ 90.0
Tl 4e 0.000 0.000 0.601
Hg 2a 0.000 0.000 0.000
Hg 4e 0.000 0.000 0.794
Tl has 14 neighbours at 3.27–3.81 Å; Hg has 8 or 13 neighbours at 3.14–3.76 Å (uncounted ones from 3.76).

The relaxation of Tl2Hg3 on the coarser k-mesh, printed by the script:
step   energy/eV  volume/Å³  force/(eV/Å)  pressure/GPa  cycles
   1  -251.41138    138.371        0.1194        -1.277       9
   2  -251.43046    135.621        0.1195        -0.766      19
   3   -251.4411    132.275         0.028         0.052      11
   4  -251.44079    131.268        0.0656         0.323      11
   5  -251.44743    132.377        0.0069        -0.038      13

VASP's OSZICAR for Tl2Hg3, on the final 9×9×4 k-mesh:
       N       E                     dE             d eps       ncg     rms          rms(c)
DAV:   1    -0.251426738307E+03   -0.25143E+03   -0.10586E+00 14362   0.148E+01    0.130E+00
DAV:   2    -0.251416124894E+03    0.10613E-01   -0.14739E-01 17656   0.479E+00    0.682E-01
DAV:   3    -0.251414884584E+03    0.12403E-02   -0.17917E-02 18340   0.124E+00    0.249E-01
DAV:   4    -0.251414928332E+03   -0.43748E-04   -0.91045E-04 16640   0.333E-01    0.108E-01
DAV:   5    -0.251414923983E+03    0.43487E-05   -0.12903E-04 16406   0.112E-01    0.229E-02
DAV:   6    -0.251414925384E+03   -0.14007E-05   -0.13936E-05 13608   0.346E-02
   1 F= -.25141493E+03 E0= -.25140980E+03  d E =-.102553E-01

Zn2Au3, as DFT relaxed it:
Fdd2; a 9.444, b 13.213, c 5.103, α 90.0, β 90.0, γ 90.0
Zn 16b 0.220 0.451 0.121
Au 16b 0.451 0.397 0.415
Au 8a 0.000 0.000 0.926
Zn has 9 Au at 2.67–3.07 Å; Au–Au contacts of 2.74–2.98 Å.

The relaxation of Zn2Au3 on the coarser k-mesh, printed by the script:
step   energy/eV  volume/Å³  force/(eV/Å)  pressure/GPa  cycles
   1  -332.54798    162.462        0.1147        -2.732      11
   2  -332.58703    158.914        0.0096        -0.016      18
   3  -332.58728    158.864        0.0089         0.641      13
   4  -332.58639    159.307        0.0179         -0.13      22
   5  -332.58727    159.271        0.0018        -0.159      20
   6  -332.58744    159.189        0.0015        -0.053      17

VASP's OSZICAR for Zn2Au3, on the final 8×7×5 k-mesh:
       N       E                     dE             d eps       ncg     rms          rms(c)
DAV:   1    -0.332610649056E+03   -0.33261E+03   -0.41607E+00 31408   0.806E+01    0.723E+00
DAV:   2    -0.332460058526E+03    0.15059E+00   -0.33200E+00 42904   0.508E+01    0.848E+00
DAV:   3    -0.332481821767E+03   -0.21763E-01   -0.25682E-01 47064   0.619E+00    0.714E+00
DAV:   4    -0.332475488355E+03    0.63334E-02   -0.36473E-02 48816   0.350E+00    0.293E+00
DAV:   5    -0.332473845800E+03    0.16426E-02   -0.98352E-03 40672   0.119E+00    0.992E-01
DAV:   6    -0.332473837227E+03    0.85730E-05   -0.18340E-03 48648   0.510E-01    0.681E-01
DAV:   7    -0.332474340632E+03   -0.50341E-03   -0.71078E-04 42024   0.305E-01    0.262E-01
DAV:   8    -0.332474535254E+03   -0.19462E-03   -0.31820E-05 36912   0.149E-01    0.166E-01
DAV:   9    -0.332474659407E+03   -0.12415E-03   -0.82707E-05 34952   0.794E-02    0.891E-02
DAV:  10    -0.332474740618E+03   -0.81211E-04   -0.11849E-05 23896   0.438E-02    0.396E-02
DAV:  11    -0.332474783174E+03   -0.42556E-04   -0.19261E-06 16504   0.306E-02    0.103E-02
DAV:  12    -0.332474795625E+03   -0.12451E-04   -0.43154E-06 16544   0.305E-02    0.424E-03
DAV:  13    -0.332474795673E+03   -0.48149E-07   -0.18881E-06 16224   0.249E-02
   1 F= -.33247480E+03 E0= -.33247009E+03  d E =-.941583E-02

Tl2Au, as DFT relaxed it:
I4/mcm; a 7.361, b 7.361, c 5.543, α 90.0, β 90.0, γ 90.0
Tl 8h 0.154 0.346 0.000
Au 4a 0.000 0.000 0.750
Tl has 4 Au at 3.11 Å; Au–Au contacts of 2.77 Å.

The relaxation of Tl2Au on the coarser k-mesh, printed by the script:
step   energy/eV  volume/Å³  force/(eV/Å)  pressure/GPa  cycles
   1  -309.37705    154.127        0.0132        -1.348       9
   2  -309.39099     151.06        0.0157        -0.513      11
   3  -309.39835    150.168        0.0002         0.049      12

VASP's OSZICAR for Tl2Au, on the final 8×7×7 k-mesh:
       N       E                     dE             d eps       ncg     rms          rms(c)
DAV:   1    -0.309500551179E+03   -0.30950E+03   -0.16412E+00 17840   0.164E+01    0.406E+00
DAV:   2    -0.309456930860E+03    0.43620E-01   -0.23448E-01 21832   0.710E+00    0.355E+00
DAV:   3    -0.309456766433E+03    0.16443E-03   -0.33630E-02 22504   0.190E+00    0.159E+00
DAV:   4    -0.309456933388E+03   -0.16696E-03   -0.38415E-03 22736   0.901E-01    0.123E-01
DAV:   5    -0.309456834905E+03    0.98482E-04   -0.44416E-04 23328   0.312E-01    0.609E-02
DAV:   6    -0.309456847981E+03   -0.13076E-04   -0.10082E-04 22272   0.135E-01    0.169E-02
DAV:   7    -0.309456855886E+03   -0.79053E-05   -0.49352E-06 13992   0.309E-02    0.473E-03
DAV:   8    -0.309456858877E+03   -0.29907E-05   -0.14442E-06  8954   0.219E-02    0.100E-03
DAV:   9    -0.309456858999E+03   -0.12145E-06   -0.70646E-07  8806   0.133E-02
   1 F= -.30945686E+03 E0= -.30945192E+03  d E =-.987052E-02

Tl7Hg5, as DFT relaxed it:
C2/m; a 12.346, b 5.071, c 10.451, α 90.0, β 91.4, γ 90.0
Tl 4i 0.987 0.500 0.274
Tl 4i 0.823 0.000 0.751
Tl 4i 0.656 0.000 0.012
Tl 2c 0.000 0.000 0.500
Hg 4i 0.682 0.000 0.482
Hg 4i 0.661 0.500 0.762
Hg 2a 0.000 0.000 0.000
Tl has 11 to 14 neighbours at 3.14–3.93 Å (uncounted ones from 3.83); Hg has 8 or 10 neighbours at 3.06–3.64 Å.

The relaxation of Tl7Hg5 on the coarser k-mesh, printed by the script:
step   energy/eV  volume/Å³  force/(eV/Å)  pressure/GPa  cycles
   1  -611.63039    342.009        0.0784        -1.197       8
   2  -611.68054    335.211        0.0867        -0.609      12
   3  -611.79783    330.754        0.0673        -0.394      14
   4  -611.88621    326.476         0.047        -0.005      13
   5  -611.93338     324.52        0.0477         0.215      12
   6  -611.94802    323.279        0.0553         0.327      12
   7    -611.964    324.711        0.0503         0.175      11
   8  -611.96653    324.928        0.0313         0.134      14
   9  -611.96825    325.071         0.013         0.142      14
  10  -611.96911    325.898        0.0218         0.053      11
  11  -611.97062    326.625        0.0519         0.045      11
  12   -611.9713     327.97        0.0547        -0.103      13
  13   -611.9771     327.43         0.023         -0.03      12
  14  -611.97885    327.135        0.0328         0.034      19
  15  -611.97886    327.135        0.0341        -0.014      10
  16  -611.96643    320.635        0.0398         0.688      12
  17  -611.98099     326.98        0.0101         0.004      15
  18  -611.98103    326.953        0.0291         0.006      14
  19  -611.98189    327.064         0.007        -0.008      12

VASP's OSZICAR for Tl7Hg5, on the final 7×6×3 k-mesh:
       N       E                     dE             d eps       ncg     rms          rms(c)
DAV:   1    -0.611886181108E+03   -0.61189E+03   -0.30884E+00 21603   0.165E+01    0.332E+00
DAV:   2    -0.611797132936E+03    0.89048E-01   -0.51824E-01 25374   0.640E+00    0.174E+00
DAV:   3    -0.611796243036E+03    0.88990E-03   -0.10523E-01 27678   0.244E+00    0.426E-01
DAV:   4    -0.611795910776E+03    0.33226E-03   -0.10815E-02 24807   0.117E+00    0.198E-01
DAV:   5    -0.611795897754E+03    0.13022E-04   -0.67357E-04 27372   0.220E-01    0.916E-02
DAV:   6    -0.611795870641E+03    0.27113E-04   -0.20059E-04 24654   0.902E-02    0.151E-02
DAV:   7    -0.611795877099E+03   -0.64582E-05   -0.16597E-05 15015   0.392E-02    0.732E-03
DAV:   8    -0.611795881858E+03   -0.47591E-05   -0.16691E-06  9957   0.192E-02    0.252E-03
DAV:   9    -0.611795884693E+03   -0.28349E-05   -0.79028E-07  9939   0.117E-02
   1 F= -.61179588E+03 E0= -.61178350E+03  d E =-.247667E-01

Hg5Au6, as DFT relaxed it:
P63/mcm; a 7.065, b 7.065, c 10.178, α 90.0, β 90.0, γ 120.0
Hg 6g 0.588 0.000 0.250
Hg 4d 0.333 0.667 0.000
Au 12k 0.241 0.000 0.111
Hg has 6 Au at 2.83–2.96 Å; Au–Au contacts of 2.82–2.95 Å.

The relaxation of Hg5Au6 on the coarser k-mesh, printed by the script:
step    energy/eV  volume/Å³  force/(eV/Å)  pressure/GPa  cycles
   1  -1080.19698    450.865        0.0734        -2.544      10
   2  -1080.30827    438.461        0.0131        -0.206      11
   3  -1080.30699    437.312        0.0106          0.41      14
   4  -1080.30864    438.131        0.0058         0.196      15
   5   -1080.3089    438.376        0.0037         0.211      15
   6  -1080.30847     439.94        0.0047        -0.037      19

VASP's OSZICAR for Hg5Au6, on the final 6×6×4 k-mesh:
       N       E                     dE             d eps       ncg     rms          rms(c)
DAV:   1    -0.108060859531E+04   -0.10806E+04   -0.83397E+00 16404   0.202E+01    0.132E+01
DAV:   2    -0.108045363084E+04    0.15496E+00   -0.75827E-01 18436   0.565E+00    0.920E+00
DAV:   3    -0.108046102511E+04   -0.73943E-02   -0.32989E-01 19148   0.290E+00    0.114E+00
DAV:   4    -0.108044429051E+04    0.16735E-01   -0.75380E-02 16612   0.190E+00    0.524E-01
DAV:   5    -0.108044507674E+04   -0.78623E-03   -0.52506E-03 19820   0.401E-01    0.295E-01
DAV:   6    -0.108044513938E+04   -0.62637E-04   -0.40352E-04 18644   0.126E-01    0.111E-01
DAV:   7    -0.108044519325E+04   -0.53871E-04   -0.24204E-05  8236   0.394E-02    0.249E-02
DAV:   8    -0.108044519658E+04   -0.33306E-05   -0.60615E-06  6588   0.218E-02
   1 F= -.10804452E+04 E0= -.10804333E+04  d E =-.238421E-01

Tl, as DFT relaxed it:
Im-3m; a 3.885, b 3.885, c 3.885, α 90.0, β 90.0, γ 90.0
Tl 2a 0.000 0.000 0.000
Tl has 14 neighbours at 3.36–3.89 Å.

The relaxation of Tl on the coarser k-mesh, printed by the script:
step  energy/eV  volume/Å³  force/(eV/Å)  pressure/GPa  cycles
   1  -52.57913     30.512             0        -1.212       7
   2  -52.58264     29.906             0         -0.61      10
   3  -52.58364     29.322             0         0.059      10

VASP's OSZICAR for Tl, on the final 12×12×12 k-mesh:
       N       E                     dE             d eps       ncg     rms          rms(c)
DAV:   1    -0.526153099177E+02   -0.52615E+02   -0.31772E-01  5248   0.681E+00    0.540E-01
DAV:   2    -0.526028544461E+02    0.12455E-01   -0.26650E-02  5520   0.201E+00    0.164E-01
DAV:   3    -0.526021131016E+02    0.74134E-03   -0.39083E-03  5744   0.757E-01    0.598E-02
DAV:   4    -0.526021539280E+02   -0.40826E-04   -0.16925E-04  5648   0.789E-02    0.691E-03
DAV:   5    -0.526021567197E+02   -0.27917E-05   -0.25215E-06  6144   0.819E-03    0.240E-03
DAV:   6    -0.526021594449E+02   -0.27251E-05   -0.12730E-06  6592   0.395E-03    0.755E-04
DAV:   7    -0.526021595793E+02   -0.13443E-06   -0.11845E-08  3488   0.656E-04
   1 F= -.52602160E+02 E0= -.52600231E+02  d E =-.385712E-02

TlHg2, as DFT relaxed it:
Immm; a 3.382, b 3.968, c 11.865, α 90.0, β 90.0, γ 90.0
Tl 2a 0.000 0.000 0.000
Hg 4i 0.000 0.000 0.674
Tl has 14 neighbours at 3.33–3.97 Å; Hg has 11 neighbours at 3.17–3.87 Å.

The relaxation of TlHg2 on the coarser k-mesh, printed by the script:
step   energy/eV  volume/Å³  force/(eV/Å)  pressure/GPa  cycles
   1  -150.06556     82.581         0.007        -1.149       9
   2  -150.07277     80.935        0.0048        -0.549      10
   3  -150.08509     79.318        0.0393         0.142      11
   4  -150.08664     78.628        0.0019         0.454      11
   5  -150.08928     79.491        0.0048         0.081      11
   6  -150.08955     79.945        0.0048        -0.139      13
   7  -150.09054     79.602        0.0006         0.021      11

VASP's OSZICAR for TlHg2, on the final 10×9×6 k-mesh:
       N       E                     dE             d eps       ncg     rms          rms(c)
DAV:   1    -0.150086246895E+03   -0.15009E+03   -0.62277E-01 27764   0.119E+01    0.112E+00
DAV:   2    -0.150074138843E+03    0.12108E-01   -0.72706E-02 30996   0.380E+00    0.615E-01
DAV:   3    -0.150073475613E+03    0.66323E-03   -0.10911E-02 31180   0.993E-01    0.215E-01
DAV:   4    -0.150073429962E+03    0.45651E-04   -0.80307E-04 28034   0.455E-01    0.757E-02
DAV:   5    -0.150073399747E+03    0.30215E-04   -0.88860E-05 30700   0.991E-02    0.229E-02
DAV:   6    -0.150073397657E+03    0.20904E-05   -0.10882E-05 25416   0.294E-02    0.108E-02
DAV:   7    -0.150073400156E+03   -0.24991E-05   -0.76737E-07 16252   0.141E-02    0.311E-03
DAV:   8    -0.150073401686E+03   -0.15305E-05   -0.28828E-07 14126   0.675E-03    0.124E-03
DAV:   9    -0.150073401453E+03    0.23290E-06   -0.13327E-07 13625   0.592E-03
   1 F= -.15007340E+03 E0= -.15007040E+03  d E =-.600438E-02

ZnAu2, as DFT relaxed it:
Cmcm; a 3.779, b 12.297, c 4.159, α 90.0, β 90.0, γ 90.0
Zn 4c 0.000 0.587 0.750
Au 4c 0.500 0.743 0.750
Au 4c 0.000 0.925 0.750
Zn has 10 Au at 2.69–2.95 Å; Au–Au contacts of 2.79–2.93 Å.

The relaxation of ZnAu2 on the coarser k-mesh, printed by the script:
step   energy/eV  volume/Å³  force/(eV/Å)  pressure/GPa  cycles
   1  -215.64972     98.732        0.0497        -2.951      10
   2   -215.6778     96.458         0.049         0.296      14
   3  -215.67881     96.575        0.0159         0.069      12
   4  -215.68015     96.662        0.0082        -0.049      13
   5  -215.68043     96.635        0.0049         0.006      14

VASP's OSZICAR for ZnAu2, on the final 9×8×6 k-mesh:
       N       E                     dE             d eps       ncg     rms          rms(c)
DAV:   1    -0.215746290476E+03   -0.21575E+03   -0.21095E+00 27136   0.197E+01    0.747E+00
DAV:   2    -0.215694476096E+03    0.51814E-01   -0.23821E-01 29576   0.114E+01    0.525E+00
DAV:   3    -0.215697596560E+03   -0.31205E-02   -0.43051E-02 30600   0.664E+00    0.471E-01
DAV:   4    -0.215695169553E+03    0.24270E-02   -0.12837E-02 25688   0.515E+00    0.132E-01
DAV:   5    -0.215695232525E+03   -0.62972E-04   -0.22859E-03 29984   0.117E+00    0.526E-02
DAV:   6    -0.215695259684E+03   -0.27159E-04   -0.18114E-04 28344   0.223E-01    0.299E-02
DAV:   7    -0.215695270820E+03   -0.11136E-04   -0.21498E-05 20216   0.616E-02    0.938E-03
DAV:   8    -0.215695269803E+03    0.10164E-05   -0.15472E-06 12072   0.338E-02
   1 F= -.21569527E+03 E0= -.21569267E+03  d E =-.519598E-02

Zn3Au13, as DFT relaxed it:
P4mm; a 4.047, b 4.047, c 16.276, α 90.0, β 90.0, γ 90.0
Zn 1a 0.000 0.000 0.870
Zn 1a 0.000 0.000 0.126
Zn 1b 0.500 0.500 0.628
Au 2c 0.500 0.000 0.999
Au 2c 0.000 0.500 0.505
Au 1b 0.500 0.500 0.121
Au 1a 0.000 0.000 0.627
Au 1a 0.000 0.000 0.378
Au 1b 0.500 0.500 0.878
Au 2c 0.000 0.500 0.244
Au 2c 0.500 0.000 0.751
Au 1b 0.500 0.500 0.372
Zn has 12 Au at 2.79–2.91 Å; Au–Au contacts of 2.83–2.97 Å.

The relaxation of Zn3Au13 on the coarser k-mesh, printed by the script:
step   energy/eV  volume/Å³  force/(eV/Å)  pressure/GPa  cycles
   1  -669.49611    273.147        0.0769        -3.588      27
   2  -669.58215    266.878        0.0363         0.565      13
   3  -669.57827    267.651        0.0214        -0.666      17
   4  -669.58081    267.187        0.0097        -0.388      14
   5  -669.58141        267        0.0088        -0.223      15
   6  -669.58228    266.735        0.0055        -0.106      14
   7  -669.58238    266.548        0.0034        -0.087      18

VASP's OSZICAR for Zn3Au13, on the final 8×8×2 k-mesh:
       N       E                     dE             d eps       ncg     rms          rms(c)
DAV:   1    -0.669986493556E+03   -0.66999E+03   -0.69206E+00 17576   0.430E+01    0.140E+01
DAV:   2    -0.670007629017E+03   -0.21135E-01   -0.65540E+00 16008   0.469E+01    0.112E+01
DAV:   3    -0.669577445136E+03    0.43018E+00   -0.24459E+00 14984   0.283E+01    0.885E+00
DAV:   4    -0.669645915543E+03   -0.68470E-01   -0.92948E-01 17520   0.189E+01    0.404E+00
DAV:   5    -0.669598320247E+03    0.47595E-01   -0.45949E-01 17984   0.124E+01    0.136E+00
DAV:   6    -0.669590989243E+03    0.73310E-02   -0.12509E-01 15872   0.601E+00    0.770E-01
DAV:   7    -0.669594648950E+03   -0.36597E-02   -0.35245E-02 15568   0.207E+00    0.601E-01
DAV:   8    -0.669594658184E+03   -0.92333E-05   -0.33006E-03 17608   0.663E-01    0.395E-01
DAV:   9    -0.669594694817E+03   -0.36633E-04   -0.29139E-03 15912   0.146E+00    0.204E-01
DAV:  10    -0.669594491594E+03    0.20322E-03   -0.14712E-03 18736   0.867E-01    0.998E-02
DAV:  11    -0.669594511603E+03   -0.20009E-04   -0.27356E-04 18424   0.216E-01    0.701E-02
DAV:  12    -0.669594509214E+03    0.23888E-05   -0.23806E-05  8984   0.555E-02
   1 F= -.66959451E+03 E0= -.66958380E+03  d E =-.214240E-01

ZnAu, as DFT relaxed it:
Pm-3m; a 3.132, b 3.132, c 3.132, α 90.0, β 90.0, γ 90.0
Zn 1b 0.500 0.500 0.500
Au 1a 0.000 0.000 0.000
Zn has 8 Au at 2.71 Å; Au–Au contacts of 3.13 Å.

The relaxation of ZnAu on the coarser k-mesh, printed by the script:
step  energy/eV  volume/Å³  force/(eV/Å)  pressure/GPa  cycles
   1  -58.37388     31.154             0        -1.828       7
   2  -58.37643     30.724             0         0.167      11

VASP's OSZICAR for ZnAu, on the final 11×11×11 k-mesh:
       N       E                     dE             d eps       ncg     rms          rms(c)
DAV:   1    -0.583881335970E+02   -0.58388E+02   -0.62391E-01  5696   0.118E+01    0.367E+00
DAV:   2    -0.583670573178E+02    0.21076E-01   -0.45660E-02  5152   0.669E+00    0.256E+00
DAV:   3    -0.583671519799E+02   -0.94662E-04   -0.31711E-03  5632   0.222E+00    0.990E-01
DAV:   4    -0.583669499660E+02    0.20201E-03   -0.97404E-04  4768   0.161E+00    0.616E-02
DAV:   5    -0.583669314648E+02    0.18501E-04   -0.13078E-04  5536   0.605E-01    0.212E-02
DAV:   6    -0.583669315273E+02   -0.62432E-07   -0.98247E-06  5472   0.476E-02    0.427E-03
DAV:   7    -0.583669316627E+02   -0.13549E-06   -0.11644E-07  3296   0.874E-03
   1 F= -.58366932E+02 E0= -.58365342E+02  d E =-.317938E-02

The lowest states of the two searches for TlAu, in the potential:
group  atoms  Å³/atom  meV/atom
P-1        8    21.57       0.0
P-1        8    21.57       0.0
Fdd2      16    21.56       1.3
Fdd2      16    21.56       1.3
P-1       32    21.65       2.4
P1        24    21.67       3.0
Cmce      24    21.41       4.1
Cmce      24    21.41       4.1
P-1       16    21.71       4.3
P-1       16    21.71       4.3
P-1        8    21.85       4.4
P-1       16    21.73       4.5

The lowest of them:
P-1; a 5.641, b 5.681, c 5.708, α 101.0, β 101.2, γ 99.0
Tl 2i 0.725 0.905 0.812
Tl 2i 0.177 0.499 0.794
Au 2i 0.213 0.984 0.666
Au 2i 0.367 0.632 0.334
Tl has 6 or 7 Au at 2.87–3.19 Å; Au–Au contacts of 2.81–2.96 Å.

The lowest states of the two searches for Tl2Au, in the potential:
group   atoms  Å³/atom  meV/atom
I4/mcm      6    23.48       0.0
I4/mcm      6    23.48       0.0
C2/m       18    23.60       9.5
C2/m       18    23.59       9.5
R-3        27    24.00      10.5
P-1        12    23.69      11.3
P-1        12    23.69      11.3
P-1        24    23.67      11.4
C2/m       12    23.86      11.4
C2/m        6    24.06      11.7
C2/m        6    24.06      11.7
Fddd       12    23.65      12.7

The lowest of them:
I4/mcm; a 7.124, b 7.124, c 5.552, α 90.0, β 90.0, γ 90.0
Tl 8h 0.154 0.346 0.000
Au 4a 0.000 0.000 0.250
Tl has 4 Au at 3.03 Å; Au–Au contacts of 2.78 Å.

The lowest states of the two searches for Tl2Hg3Au, in the potential:
group  atoms  Å³/atom  meV/atom
P1        24    23.92       0.0
P1        24    23.92       0.3
P1        24    23.95       0.9
P1        24    23.90       0.9
P21/c     24    23.94       2.1
P21/c     24    23.95       2.1
Cm        12    24.00       2.2
P1        24    24.00       2.2
P1        24    23.69       2.2
Cm        24    23.96       2.2
P1        24    23.92       3.1
P1        24    23.95       3.3

The lowest of them:
P1; a 5.425, b 9.426, c 11.495, α 100.8, β 96.0, γ 90.4
Tl 0.762 0.068 0.008
Tl 0.326 0.977 0.252
Tl 0.695 0.001 0.720
Tl 0.310 0.293 0.144
Tl 0.186 0.509 0.738
Tl 0.769 0.410 0.985
Tl 0.227 0.197 0.855
Tl 0.801 0.767 0.132
Hg 0.655 0.639 0.584
Hg 0.667 0.335 0.715
Hg 0.356 0.636 0.276
Hg 0.365 0.351 0.424
Hg 0.254 0.892 0.971
Hg 0.716 0.705 0.849
Hg 0.156 0.134 0.574
Hg 0.272 0.586 0.014
Hg 0.179 0.840 0.712
Hg 0.851 0.158 0.274
Hg 0.836 0.483 0.269
Hg 0.871 0.848 0.410
Au 0.637 0.115 0.487
Au 0.390 0.864 0.487
Au 0.133 0.619 0.496
Au 0.882 0.370 0.499
Tl has 10 to 14 neighbours at 3.00–3.74 Å (uncounted ones from 3.64); Hg has 7 to 13 neighbours at 2.84–3.65 Å (uncounted ones from 3.43); Au has 10 neighbours at 2.71–3.13 Å.

The lowest states of the two searches for TlHgAu, in the potential:
group  atoms  Å³/atom  meV/atom
Ima2      18    22.14       0.0
Pbcm      12    22.17       0.0
Pbcm      12    22.17       0.0
Pm        24    22.14       0.9
Pm        24    22.14       1.0
Cm        24    22.14       1.1
C2        12    22.10       1.6
C2        12    22.10       1.6
C2/m      12    22.08       1.7
C2/m      12    22.09       1.7
P1        24    22.09       1.9
Ama2      12    22.12       2.1

The lowest of them:
Ima2; a 16.498, b 6.827, c 7.075, α 90.0, β 90.0, γ 90.0
Tl 8c 0.413 0.143 0.770
Tl 4b 0.250 0.357 0.558
Hg 8c 0.422 0.657 0.581
Hg 4b 0.250 0.846 0.741
Au 8c 0.166 0.521 0.908
Au 4a 0.000 0.500 0.919
Tl has 4 Au at 3.02–3.11 Å; Hg has 4 Au at 2.87–2.92 Å; Au–Au contacts of 2.75–2.76 Å.

The lowest states of the two searches for Tl2Hg3, in the potential:
group   atoms  Å³/atom  meV/atom
C2/m       10    25.46       0.0
P-1        15    25.45       0.4
C2/m        5    25.42       0.6
C2/m        5    25.42       0.6
P-1        10    25.49       0.8
P-1        20    25.46       0.9
I4/mmm      5    25.45       1.5
I4/mmm      5    25.45       1.5
Cmc21      20    25.45       1.7
P21/m      10    25.44       1.7
P21/m      10    25.44       1.7
Pm         20    25.43       1.8

The lowest of them:
C2/m; a 11.965, b 3.632, c 11.721, α 90.0, β 91.2, γ 90.0
Tl 4i 0.550 0.000 0.146
Tl 4i 0.857 0.500 0.559
Hg 4i 0.840 0.000 0.054
Hg 4i 0.938 0.000 0.347
Hg 4i 0.757 0.500 0.247
Tl has 14 neighbours at 3.22–3.82 Å; Hg has 12 neighbours at 3.05–3.82 Å (uncounted ones from 3.69).

The lowest states of the two searches for TlHg, in the potential:
group  atoms  Å³/atom  meV/atom
Imma       4    25.88       0.0
C2/m       4    25.89       0.0
C2/m       6    25.81       0.9
C2/m       6    25.81       0.9
P-1       12    25.82       1.8
P1        24    25.82       1.9
C2        12    25.83       2.0
Cm        16    25.81       2.1
P1        18    25.82       2.2
P1        18    25.81       2.2
P1        18    25.80       2.3
Cm        20    25.84       2.4

The lowest of them:
C2/m; a 11.882, b 3.641, c 5.355, α 90.0, β 116.6, γ 90.0
Tl 4i 0.385 0.000 0.135
Hg 4i 0.136 0.000 0.386
Tl has 14 neighbours at 3.23–3.77 Å; Hg has 10 neighbours at 3.02–3.77 Å (uncounted ones from 3.64).

The lowest states of the two searches for ZnAu3, in the potential:
group    atoms  Å³/atom  meV/atom
Cmce        16    16.05       0.0
Cmce        16    16.05       0.0
P4/mbm      32    16.07       1.2
P4/mbm      32    16.07       1.2
I4/mmm       8    16.08       2.4
I4/mmm       8    16.08       2.4
I4/mcm      24    16.07       3.4
I4/mmm      12    16.08       4.0
I4/mmm      12    16.08       4.0
Aea2        24    16.07       6.1
P63/mmc     16    16.07       6.8
P63/mmc     16    16.07       6.8

The lowest of them:
Cmce; a 16.606, b 5.561, c 5.561, α 90.0, β 90.0, γ 90.0
Zn 8d 0.365 0.000 0.000
Au 8f 0.500 0.187 0.187
Au 8d 0.120 0.500 0.500
Au 8e 0.250 0.249 0.750
Zn has 10 Au at 2.68–2.79 Å; Au–Au contacts of 2.78–2.95 Å.

The lowest states of the two searches for Zn2Au3, in the potential:
group  atoms  Å³/atom  meV/atom
Fdd2      10    15.70       0.0
Fdd2      10    15.70       0.0
C2/m       5    15.66       0.6
C2/m       5    15.66       0.6
Cmcm      10    15.62       0.7
Cmcm      10    15.62       0.7
P-1       20    15.64       1.5
C2/m      10    15.64       4.6
P21/m     30    15.67       4.6
C2        20    15.69       4.7
Pnma      20    15.64       5.2
C2/m      20    15.62       7.0

The lowest of them:
Fdd2; a 9.411, b 13.178, c 5.064, α 90.0, β 90.0, γ 90.0
Zn 16b 0.469 0.200 0.881
Au 16b 0.452 0.103 0.340
Au 8a 0.250 0.250 0.576
Zn has 9 Au at 2.66–3.03 Å; Au–Au contacts of 2.73–2.97 Å.

The lowest states of the two searches for Zn4AgAu9, in the potential:
group  atoms  Å³/atom  meV/atom
Cm        14    15.96       0.0
P1        14    15.94       0.4
P1        14    15.94       0.4
P-1       28    15.97       0.7
Cm        28    15.98       1.0
Cm        28    15.96       2.2
P1        28    15.97       2.3
Cm        28    15.98       2.4
P1        28    15.95       3.0
P1        28    15.95       3.4
P1        28    15.95       3.5
P1        28    15.96       3.6

The lowest of them:
Cm; a 14.225, b 4.034, c 8.744, α 90.0, β 117.0, γ 90.0
Zn 2a 0.391 0.000 0.643
Zn 2a 0.236 0.500 0.414
Zn 2a 0.733 0.500 0.910
Zn 2a 0.582 0.500 0.189
Ag 2a 0.375 0.500 0.131
Au 2a 0.943 0.500 0.983
Au 2a 0.527 0.500 0.851
Au 2a 0.165 0.500 0.067
Au 2a 0.299 0.000 0.281
Au 2a 0.808 0.000 0.764
Au 2a 0.528 0.000 0.343
Au 2a 0.597 0.000 0.700
Au 2a 0.674 0.500 0.546
Au 2a 0.443 0.500 0.487
Zn has 8 to 10 Au at 2.67–2.94 Å; Ag has 9 Au at 2.79–2.92 Å; Au–Au contacts of 2.80–3.09 Å.
